# Searches of neighbouring compositions: Sn4B6Pb5O18

DFT here is VASP in r²SCAN+rVV10. “The potential” is a learned interatomic potential.

SnB2PbO5, as DFT relaxed it:
P1; a 6.798, b 7.085, c 7.761, α 76.0, β 77.0, γ 75.2
Sn 0.673 0.953 0.010
Sn 0.442 0.414 0.195
Sn 0.683 0.016 0.516
B 0.213 0.091 0.497
B 0.209 0.098 0.168
B 0.893 0.290 0.009
B 0.732 0.582 0.805
B 0.875 0.249 0.704
B 0.168 0.789 0.408
Pb 0.238 0.866 0.882
Pb 0.880 0.512 0.328
Pb 0.342 0.402 0.688
O 0.351 0.099 0.614
O 0.725 0.120 0.741
O 0.702 0.213 0.088
O 0.611 0.769 0.781
O 0.827 0.509 0.953
O 0.995 0.203 0.848
O 0.192 0.882 0.538
O 0.360 0.082 0.002
O 0.011 0.227 0.531
O 0.306 0.146 0.304
O 0.156 0.900 0.237
O 0.164 0.593 0.450
O 0.030 0.257 0.137
O 0.585 0.353 0.417
O 0.757 0.462 0.681
Sn has 3 or 4 O at 2.07–2.40 Å; B has 3 or 4 O at 1.36–1.51 Å; Pb has 3 to 6 O at 2.33–2.74 Å.

The relaxation of SnB2PbO5 on the coarser k-mesh, printed by the script:
step   energy/eV  volume/Å³  force/(eV/Å)  pressure/GPa  cycles
   1  -426.58344    344.029        0.4622         1.445      12
   2  -426.57114    350.948        0.4443          0.27      14
   3  -426.62221      345.8        0.0503        -0.003      13
   4  -426.62287    345.235         0.042         0.006      12
   5  -426.62398    345.269         0.012         0.025      11

VASP's OSZICAR for SnB2PbO5, on the final 4×4×3 k-mesh:
       N       E                     dE             d eps       ncg     rms          rms(c)
DAV:   1    -0.426625597706E+03   -0.42663E+03   -0.54972E+00 12664   0.286E+01    0.212E+00
DAV:   2    -0.426617935541E+03    0.76622E-02   -0.60662E-01 13624   0.100E+01    0.111E+00
DAV:   3    -0.426629799322E+03   -0.11864E-01   -0.15542E-01 13624   0.445E+00    0.642E-01
DAV:   4    -0.426633232153E+03   -0.34328E-02   -0.21730E-02 13616   0.205E+00    0.470E-01
DAV:   5    -0.426634806893E+03   -0.15747E-02   -0.84656E-03 13624   0.709E-01    0.109E-01
DAV:   6    -0.426634727992E+03    0.78901E-04   -0.11731E-03 13624   0.376E-01    0.584E-02
DAV:   7    -0.426634629242E+03    0.98749E-04   -0.30926E-04 11984   0.167E-01    0.190E-02
DAV:   8    -0.426634578296E+03    0.50946E-04   -0.41139E-05  7112   0.113E-01    0.936E-03
DAV:   9    -0.426634526282E+03    0.52014E-04   -0.48980E-05  8648   0.614E-02    0.372E-03
DAV:  10    -0.426634519616E+03    0.66661E-05   -0.55313E-06  5512   0.540E-02
   1 F= -.42663452E+03 E0= -.42663452E+03  d E =-.346930E-32

Sn2B2Pb2O7, as DFT relaxed it:
P1; a 4.694, b 6.714, c 6.763, α 94.4, β 109.9, γ 109.8
Sn 0.095 0.270 0.931
Sn 0.219 0.843 0.646
B 0.503 0.639 0.373
B 0.492 0.351 0.645
Pb 0.892 0.740 0.073
Pb 0.758 0.207 0.350
O 0.198 0.652 0.377
O 0.745 0.406 0.867
O 0.440 0.560 0.143
O 0.431 0.130 0.539
O 0.195 0.363 0.666
O 0.778 0.854 0.446
O 0.613 0.495 0.511
Sn has 3 O at 2.08–2.15 Å; B has 4 O at 1.47–1.50 Å; Pb has 3 or 4 O at 2.26–2.54 Å.

The relaxation of Sn2B2Pb2O7 on the coarser k-mesh, printed by the script:
step   energy/eV  volume/Å³  force/(eV/Å)  pressure/GPa  cycles
   1  -239.02709    182.037        0.4846         1.861      11
   2  -239.02716      185.7        0.5108         0.926      13
   3  -239.05501    184.554        0.0547        -0.173      11
   4  -239.05278    183.652        0.1032         0.098      12
   5  -239.05631    183.992        0.0238         0.059      12
   6   -239.0565    184.061        0.0063         0.056      12

VASP's OSZICAR for Sn2B2Pb2O7, on the final 6×4×4 k-mesh:
       N       E                     dE             d eps       ncg     rms          rms(c)
DAV:   1    -0.239097338651E+03   -0.23910E+03   -0.31350E+00 14616   0.373E+01    0.241E+00
DAV:   2    -0.239041983806E+03    0.55355E-01   -0.40793E-01 14976   0.164E+01    0.944E-01
DAV:   3    -0.239054366081E+03   -0.12382E-01   -0.13273E-01 14976   0.522E+00    0.690E-01
DAV:   4    -0.239056040802E+03   -0.16747E-02   -0.14373E-02 14976   0.155E+00    0.659E-01
DAV:   5    -0.239058846851E+03   -0.28060E-02   -0.56552E-03 14208   0.115E+00    0.244E-01
DAV:   6    -0.239057610219E+03    0.12366E-02   -0.38875E-03 14976   0.191E+00    0.919E-02
DAV:   7    -0.239057656400E+03   -0.46181E-04   -0.84239E-04 14248   0.270E-01    0.867E-02
DAV:   8    -0.239057651180E+03    0.52202E-05   -0.37039E-05 11168   0.127E-01    0.572E-02
DAV:   9    -0.239057592400E+03    0.58780E-04   -0.25164E-04 14632   0.357E-01    0.410E-02
DAV:  10    -0.239057569189E+03    0.23211E-04   -0.34226E-05 11624   0.695E-02    0.419E-02
DAV:  11    -0.239057560958E+03    0.82312E-05   -0.39147E-05 10616   0.130E-01    0.731E-03
DAV:  12    -0.239057559116E+03    0.18416E-05   -0.42798E-06  5880   0.337E-02
   1 F= -.23905756E+03 E0= -.23905756E+03  d E =-.467879E-21

SnB2Pb2O6, as DFT relaxed it:
P-1; a 6.897, b 7.455, c 7.579, α 77.5, β 73.9, γ 68.4
Sn 2i 0.772 0.372 0.977
B 2i 0.414 0.335 0.338
B 2i 0.806 0.064 0.810
Pb 2i 0.059 0.706 0.580
Pb 2i 0.378 0.097 0.735
O 2i 0.211 0.390 0.443
O 2i 0.465 0.459 0.179
O 2i 0.751 0.940 0.740
O 2i 0.569 0.170 0.390
O 2i 0.695 0.125 0.982
O 2i 0.959 0.149 0.715
Sn has 3 O at 2.09–2.21 Å; B has 3 O at 1.36–1.40 Å; Pb has 4 O at 2.26–2.62 Å.

The relaxation of SnB2Pb2O6 on the coarser k-mesh, printed by the script:
step   energy/eV  volume/Å³  force/(eV/Å)  pressure/GPa  cycles
   1  -411.73411    345.394        0.4193          1.07      13
   2  -411.72255     338.52        0.4193         1.501      10
   3  -411.77904    345.201        0.0401         0.025      13

VASP's OSZICAR for SnB2Pb2O6, on the final 4×4×3 k-mesh:
       N       E                     dE             d eps       ncg     rms          rms(c)
DAV:   1    -0.411778374631E+03   -0.41178E+03   -0.41932E+00 10520   0.242E+01    0.182E+00
DAV:   2    -0.411774273351E+03    0.41013E-02   -0.61162E-01 11912   0.746E+00    0.897E-01
DAV:   3    -0.411784618183E+03   -0.10345E-01   -0.10613E-01 11880   0.292E+00    0.482E-01
DAV:   4    -0.411786554654E+03   -0.19365E-02   -0.12834E-02 11960   0.162E+00    0.286E-01
DAV:   5    -0.411787411616E+03   -0.85696E-03   -0.44057E-03 11296   0.641E-01    0.562E-02
DAV:   6    -0.411787394825E+03    0.16792E-04   -0.71373E-04 11936   0.209E-01    0.330E-02
DAV:   7    -0.411787326300E+03    0.68525E-04   -0.11887E-04  9032   0.103E-01    0.940E-03
DAV:   8    -0.411787298160E+03    0.28139E-04   -0.22988E-05  6344   0.449E-02    0.487E-03
DAV:   9    -0.411787280275E+03    0.17885E-04   -0.41110E-06  4624   0.422E-02    0.144E-03
DAV:  10    -0.411787276651E+03    0.36239E-05   -0.29113E-06  4472   0.358E-02
   1 F= -.41178728E+03 E0= -.41178728E+03  d E =-.336303E-36

Sn3B4Pb3O12, as DFT relaxed it:
P1; a 5.040, b 8.494, c 8.593, α 100.0, β 90.3, γ 105.6
Sn 0.151 0.372 0.407
Sn 0.824 0.681 0.625
Sn 0.335 0.628 0.094
B 0.394 0.810 0.804
B 0.565 0.213 0.198
B 0.927 0.782 0.303
B 0.106 0.189 0.691
Pb 0.501 0.995 0.471
Pb 0.998 0.012 0.025
Pb 0.678 0.335 0.873
O 0.841 0.247 0.234
O 0.011 0.827 0.463
O 0.550 0.829 0.674
O 0.373 0.205 0.312
O 0.970 0.220 0.565
O 0.127 0.823 0.802
O 0.371 0.175 0.682
O 0.513 0.776 0.934
O 0.128 0.798 0.194
O 0.974 0.180 0.830
O 0.475 0.168 0.041
O 0.653 0.739 0.263
Sn has 3 O at 2.06–2.11 Å; B has 3 O at 1.36–1.39 Å; Pb has 3 to 6 O at 2.23–2.73 Å.

The relaxation of Sn3B4Pb3O12 on the coarser k-mesh, printed by the script:
step   energy/eV  volume/Å³  force/(eV/Å)  pressure/GPa  cycles
   1  -380.67512    350.837        0.4805         0.835      11
   2  -380.66707    343.853        0.5046         1.367      11
   3   -380.7057    349.068        0.0474         0.255      13
   4  -380.70575    351.333        0.0407        -0.218      14
   5   -380.7076    350.507        0.0155        -0.144      12
   6  -380.70944    348.442        0.0343        -0.003      11

VASP's OSZICAR for Sn3B4Pb3O12, on the final 5×3×3 k-mesh:
       N       E                     dE             d eps       ncg     rms          rms(c)
DAV:   1    -0.380749234055E+03   -0.38075E+03   -0.40370E+00  9920   0.354E+01    0.269E+00
DAV:   2    -0.380688337522E+03    0.60897E-01   -0.59801E-01 10488   0.151E+01    0.106E+00
DAV:   3    -0.380703237602E+03   -0.14900E-01   -0.20312E-01 10488   0.676E+00    0.649E-01
DAV:   4    -0.380706533083E+03   -0.32955E-02   -0.33979E-02 10488   0.228E+00    0.630E-01
DAV:   5    -0.380711081190E+03   -0.45481E-02   -0.99396E-03 10480   0.172E+00    0.360E-01
DAV:   6    -0.380708537090E+03    0.25441E-02   -0.87538E-03 10456   0.226E+00    0.142E-01
DAV:   7    -0.380708741004E+03   -0.20391E-03   -0.20929E-03 10432   0.439E-01    0.130E-01
DAV:   8    -0.380708749325E+03   -0.83209E-05   -0.14598E-04  9208   0.167E-01    0.112E-01
DAV:   9    -0.380708715124E+03    0.34201E-04   -0.13082E-04  8016   0.285E-01    0.485E-02
DAV:  10    -0.380708618661E+03    0.96463E-04   -0.35574E-04  9608   0.324E-01    0.758E-02
DAV:  11    -0.380708605570E+03    0.13091E-04   -0.24960E-05  5616   0.104E-01    0.668E-02
DAV:  12    -0.380708579080E+03    0.26490E-04   -0.27902E-05  5344   0.798E-02    0.444E-02
DAV:  13    -0.380708575263E+03    0.38171E-05   -0.73610E-05  6848   0.122E-01    0.906E-03
DAV:  14    -0.380708577395E+03   -0.21319E-05   -0.30263E-05  5264   0.558E-02
   1 F= -.38070858E+03 E0= -.38070858E+03  d E =-.202588E-24

SnPb2O4, as DFT relaxed it:
P42/mbc; a 8.743, b 8.743, c 6.328, α 90.0, β 90.0, γ 90.0
Sn 4d 0.000 0.500 0.750
Pb 8h 0.358 0.659 0.000
O 8h 0.375 0.096 0.500
O 8g 0.166 0.334 0.750
Sn has 6 O at 2.05–2.10 Å; Pb has 3 O at 2.21–2.32 Å.

The relaxation of SnPb2O4 on the coarser k-mesh, printed by the script:
step   energy/eV  volume/Å³  force/(eV/Å)  pressure/GPa  cycles
   1  -678.00163    494.654         0.093        -1.138      10
   2  -678.04519    484.825        0.0892         0.027      11
   3  -678.05128    483.637        0.0069         0.005      13

VASP's OSZICAR for SnPb2O4, on the final 4×3×3 k-mesh:
       N       E                     dE             d eps       ncg     rms          rms(c)
DAV:   1    -0.677994764414E+03   -0.67799E+03   -0.55657E+00  5160   0.245E+01    0.273E+00
DAV:   2    -0.678070737564E+03   -0.75973E-01   -0.10625E+00  6336   0.854E+00    0.182E+00
DAV:   3    -0.678079989828E+03   -0.92523E-02   -0.16893E-01  6296   0.631E+00    0.628E-01
DAV:   4    -0.678081643177E+03   -0.16533E-02   -0.41124E-02  6328   0.200E+00    0.614E-01
DAV:   5    -0.678082012889E+03   -0.36971E-03   -0.64214E-03  6336   0.769E-01    0.599E-01
DAV:   6    -0.678081784275E+03    0.22861E-03   -0.27153E-03  6088   0.102E+00    0.210E-01
DAV:   7    -0.678081352329E+03    0.43195E-03   -0.23929E-03  6336   0.623E-01    0.168E-01
DAV:   8    -0.678081355136E+03   -0.28072E-05   -0.58439E-04  5352   0.306E-01    0.154E-01
DAV:   9    -0.678081343338E+03    0.11798E-04   -0.10508E-04  4496   0.148E-01    0.812E-02
DAV:  10    -0.678081329521E+03    0.13817E-04   -0.46878E-05  3728   0.191E-01    0.315E-02
DAV:  11    -0.678081329897E+03   -0.37527E-06   -0.82348E-05  3696   0.148E-01
   1 F= -.67808133E+03 E0= -.67808133E+03  d E =-.133657E-94

The lowest states of the two searches for Sn3B4Pb3O12, in the potential:
group  atoms  Å³/atom  meV/atom
P1        22    15.95       0.0
P1        44    16.42       0.2
P1        22    16.42       0.5
P1        44    15.96       0.6
P1        22    15.96       1.0
P1        22    15.96       1.0
P1        44    15.97       1.1
P-1       44    15.92       1.2
P1        44    15.93       2.0
P1        44    16.02       2.5
P1        22    15.71       3.7
P1        22    16.11       4.5

The lowest of them:
P1; a 5.005, b 8.531, c 8.649, α 99.9, β 105.0, γ 90.5
Sn 0.849 0.593 0.633
Sn 0.172 0.371 0.311
Sn 0.663 0.907 0.367
B 0.603 0.194 0.185
B 0.435 0.803 0.788
B 0.073 0.697 0.218
B 0.897 0.310 0.815
Pb 0.504 0.529 0.007
Pb 0.997 0.974 0.986
Pb 0.326 0.129 0.674
O 0.157 0.769 0.748
O 0.985 0.536 0.170
O 0.448 0.326 0.167
O 0.629 0.688 0.799
O 0.034 0.435 0.781
O 0.871 0.195 0.170
O 0.632 0.320 0.832
O 0.482 0.065 0.222
O 0.873 0.807 0.201
O 0.029 0.170 0.824
O 0.528 0.962 0.835
O 0.350 0.734 0.265
Sn has 3 O at 2.05–2.10 Å; B has 3 O at 1.36–1.39 Å; Pb has 3 to 6 O at 2.21–2.76 Å.

The lowest states of the two searches for Sn3B4Pb4O13, in the potential:
group  atoms  Å³/atom  meV/atom
P1        24    15.59       0.0
P1        24    15.51       1.7
P1        48    15.60       1.7
P1        24    15.63       2.9
P1        24    15.61       3.9
P1        48    15.59       5.0
P1        24    15.55      23.7
P1        24    15.49      25.5
P1        48    15.58      28.2
P1        48    16.28      28.8
P1        24    16.15      29.1
P1        24    16.11      29.5

The lowest of them:
P1; a 4.732, b 8.641, c 9.378, α 88.2, β 77.5, γ 88.8
Sn 0.010 0.837 0.206
Sn 0.571 0.251 0.276
Sn 0.774 0.004 0.528
B 0.109 0.476 0.193
B 0.248 0.236 0.597
B 0.381 0.785 0.404
B 0.158 0.458 0.824
Pb 0.652 0.191 0.863
Pb 0.212 0.836 0.772
Pb 0.793 0.502 0.565
Pb 0.653 0.597 0.991
O 0.956 0.383 0.932
O 0.914 0.391 0.289
O 0.450 0.423 0.800
O 0.097 0.752 0.405
O 0.042 0.611 0.121
O 0.400 0.435 0.166
O 0.575 0.788 0.274
O 0.810 0.925 0.726
O 0.388 0.117 0.656
O 0.956 0.264 0.650
O 0.388 0.331 0.484
O 0.064 0.580 0.747
O 0.459 0.822 0.533
Sn has 3 O at 2.00–2.19 Å; B has 3 O at 1.35–1.39 Å; Pb has 3 to 6 O at 2.16–2.82 Å.

The lowest states of the two searches for Sn2B4Pb3O11, in the potential:
group  atoms  Å³/atom  meV/atom
P1        20    14.39       0.0
P1        20    14.28       2.4
P1        40    14.35       3.2
P1        40    14.35       3.8
P1        20    14.56       7.3
P1        20    14.59       8.3
P1        40    15.28      32.3
P1        20    15.23      32.4
P1        40    15.25      32.5
Cm        20    16.01      34.6
P1        20    15.65      36.7
P1        40    15.40      36.9

The lowest of them:
P1; a 6.417, b 6.542, c 7.253, α 106.1, β 95.4, γ 96.9
Sn 0.755 0.735 0.847
Sn 0.002 0.334 0.049
B 0.017 0.797 0.260
B 0.721 0.042 0.254
B 0.025 0.138 0.521
B 0.370 0.833 0.107
Pb 0.215 0.628 0.640
Pb 0.522 0.193 0.657
Pb 0.593 0.495 0.255
O 0.526 0.497 0.572
O 0.113 0.962 0.435
O 0.766 0.441 0.898
O 0.497 0.969 0.267
O 0.958 0.589 0.297
O 0.447 0.749 0.935
O 0.820 0.156 0.456
O 0.145 0.296 0.669
O 0.727 0.189 0.137
O 0.162 0.760 0.110
O 0.826 0.858 0.172
Sn has 3 or 4 O at 2.07–2.39 Å; B has 3 or 4 O at 1.36–1.49 Å; Pb has 3 or 4 O at 2.24–2.59 Å.

The lowest states of the two searches for SnB2Pb2O6, in the potential:
group  atoms  Å³/atom  meV/atom
P-1       22    15.70       0.0
P-1       22    15.70       0.0
P1        22    15.48       1.2
P1        22    15.47       1.2
P-1       22    16.07       2.2
P-1       22    16.06       2.2
P1        22    15.56       3.4
P1        22    15.56       3.4
P1        22    16.00       3.8
P1        22    16.00       3.8
P3        11    16.60       4.4
P3        11    16.62       4.4

The lowest of them:
P-1; a 6.910, b 7.471, c 7.550, α 77.5, β 73.9, γ 68.4
Sn 2i 0.770 0.372 0.979
B 2i 0.411 0.336 0.337
B 2i 0.806 0.066 0.808
Pb 2i 0.054 0.707 0.579
Pb 2i 0.383 0.092 0.735
O 2i 0.208 0.393 0.441
O 2i 0.465 0.459 0.178
O 2i 0.750 0.943 0.738
O 2i 0.564 0.170 0.390
O 2i 0.695 0.127 0.981
O 2i 0.959 0.149 0.712
Sn has 3 O at 2.08–2.19 Å; B has 3 O at 1.36–1.40 Å; Pb has 4 O at 2.22–2.60 Å.

The lowest states of the two searches for Sn2B2Pb2O7, in the potential:
group  atoms  Å³/atom  meV/atom
P1        13    14.00       0.0
P1        13    14.00       0.0
P1        26    14.00       3.5
P1        26    14.00       3.5
C2        13    14.05       4.0
P1        13    14.05       4.0
P1        26    13.99       4.2
P1        26    13.99       4.2
P1        26    13.99       4.3
P1        26    13.99       4.3
P1        26    14.02       5.2
P1        26    14.03       5.3

The lowest of them:
P1; a 4.673, b 6.694, c 6.749, α 94.6, β 110.0, γ 109.8
Sn 0.096 0.274 0.932
Sn 0.222 0.842 0.646
B 0.503 0.639 0.373
B 0.491 0.352 0.644
Pb 0.894 0.740 0.075
Pb 0.754 0.199 0.352
O 0.195 0.652 0.375
O 0.748 0.412 0.866
O 0.443 0.566 0.142
O 0.436 0.129 0.542
O 0.191 0.360 0.663
O 0.780 0.854 0.453
O 0.606 0.490 0.505
Sn has 3 O at 2.07–2.14 Å; B has 4 O at 1.47–1.50 Å; Pb has 3 or 4 O at 2.23–2.53 Å.

The lowest states of the two searches for SnB2PbO5, in the potential:
group  atoms  Å³/atom  meV/atom
P1        27    12.74       0.0
P1        27    12.74       0.0
P1        27    12.75       2.5
P1        27    12.75       2.5
P1        27    12.79       4.1
P1        27    12.79       4.1
P1        27    12.78       6.3
P1        27    12.78       6.3
P1        27    12.80       8.7
P1        27    12.80       8.7
P1        27    12.81       9.7
P1        27    12.81       9.7

The lowest of them:
P1; a 6.793, b 7.074, c 7.753, α 76.0, β 77.1, γ 75.0
Sn 0.675 0.954 0.011
Sn 0.442 0.412 0.193
Sn 0.682 0.014 0.520
B 0.213 0.091 0.497
B 0.209 0.098 0.169
B 0.892 0.289 0.009
B 0.731 0.581 0.805
B 0.875 0.248 0.705
B 0.169 0.790 0.408
Pb 0.243 0.871 0.881
Pb 0.880 0.505 0.329
Pb 0.344 0.406 0.680
O 0.351 0.101 0.615
O 0.725 0.119 0.742
O 0.702 0.211 0.090
O 0.611 0.770 0.780
O 0.822 0.508 0.955
O 0.994 0.203 0.849
O 0.195 0.882 0.537
O 0.361 0.080 0.003
O 0.010 0.227 0.531
O 0.306 0.147 0.305
O 0.155 0.901 0.237
O 0.165 0.594 0.449
O 0.030 0.258 0.137
O 0.584 0.354 0.416
O 0.757 0.461 0.681
Sn has 3 or 4 O at 2.07–2.36 Å; B has 3 or 4 O at 1.36–1.50 Å; Pb has 3 to 6 O at 2.31–2.74 Å.
